# Phonons of CoCl2 in DFT: Al3Co2Cu9B2P2Cl36

Calculated with VASP (r²SCAN+rVV10) and phonopy.

## The displacements

| Run | Atom | Displacement (Å) | Energy above the undisplaced cell (meV) | Restoring force over displacement (eV/Å²) | Electronic steps |
| --- | --- | --- | --- | --- | --- |
| 1 | Cl 1 | 0.0068 −0.0118 −0.0147 | 0.94 | 5.289 | 40 |
| 2 | Co 37 | 0.0068 −0.0118 −0.0147 | 1.57 | 7.401 | 32 |
| 3 | Cl 1 | −0.0068 0.0118 0.0147 | 1.13 | 5.624 | 31 |
| 4 | Co 37 | −0.0068 0.0118 0.0147 | 1.56 | 7.393 | 43 |

## The run that the report quotes

```
DAV:  26    -0.514845181042E+03   -0.12129E-03   -0.22416E-04 19424   0.274E-01    0.659E-02
DAV:  27    -0.514845263189E+03   -0.82147E-04   -0.17680E-04 19464   0.204E-01    0.561E-02
DAV:  28    -0.514845331591E+03   -0.68402E-04   -0.16590E-04 19664   0.244E-01    0.476E-02
DAV:  29    -0.514845350886E+03   -0.19295E-04   -0.17477E-04 20496   0.253E-01    0.318E-02
DAV:  30    -0.514845353398E+03   -0.25128E-05   -0.90504E-05 21680   0.177E-01    0.206E-02
DAV:  31    -0.514845349597E+03    0.38019E-05   -0.26717E-05 16672   0.746E-02    0.151E-02
DAV:  32    -0.514845349151E+03    0.44574E-06   -0.58819E-06  9528   0.525E-02
   1 F= -.51484535E+03 E0= -.51484535E+03  d E =-.599690E-15  mag=    54.0000
```

```
  FREE ENERGIE OF THE ION-ELECTRON SYSTEM (eV)
  ---------------------------------------------------
  free  energy   TOTEN  =      -514.84534915 eV

  energy  without entropy=     -514.84534915  energy(sigma->0) =     -514.84534915
 POSITION                                       TOTAL-FORCE (eV/Angst)
 -----------------------------------------------------------------------------------
     -0.00000    -16.29848     -7.02081         0.000102     -0.000026     -0.005663
     -1.76437     -7.13058     -7.02081         0.000025     -0.000108     -0.006372
      1.76436     -7.13058     -7.02081        -0.000405     -0.000387     -0.005487
     -1.76437    -13.24251     -7.02081         0.000199      0.000460     -0.006358
      1.76436    -13.24251     -7.02081         0.000268      0.000297     -0.006874
     -0.00000     -4.07462     -7.02081        -0.000155      0.000180     -0.006723
     -3.52873    -10.18655     -7.02081         0.000471     -0.000281     -0.005863
     -0.00000    -10.18655     -7.02081        -0.000097     -0.000213     -0.006530
      3.52872    -10.18655     -7.02081         0.000138     -0.000679     -0.006071
     -0.00000    -16.29848     -1.32261         0.004332     -0.007132     -0.009178
     -1.76437     -7.13058     -1.32261         0.001040     -0.000510     -0.009525
      1.76436     -7.13058     -1.32261        -0.002753      0.000393     -0.010357
     -1.76437    -13.24251     -1.32261        -0.001003      0.002453     -0.009183
      1.76436    -13.24251     -1.32261         0.001590      0.001738     -0.007740
     -0.00000     -4.07462     -1.32261        -0.000244      0.001796     -0.008740
     -3.52873    -10.18655     -1.32261         0.026624     -0.020837     -0.041978
     -0.00000    -10.18655     -1.32261        -0.000506     -0.000542     -0.009554
      3.52872    -10.18655     -1.32261        -0.006549     -0.014975     -0.024064
     -3.52872     -8.14924    -10.07379        -0.003889     -0.012323     -0.008373
      0.00000     -8.14924    -10.07379        -0.001404     -0.000320      0.004659
      3.52873     -8.14924    -10.07379         0.020769     -0.017563     -0.023006
     -0.00000    -14.26117    -10.07379         0.001308      0.002500      0.005345
     -1.76436     -5.09328    -10.07379         0.000481      0.002209      0.005148
      1.76436     -5.09328    -10.07379        -0.002058      0.002449      0.005331
     -1.76436    -11.20521    -10.07379        -0.001452      0.000492      0.004326
      1.76436    -11.20521    -10.07379         0.001156     -0.001509      0.004236
      0.00000     -2.03731    -10.07379         0.003609     -0.009212      0.006509
     -3.52872     -8.14924     -4.37559         0.000465     -0.000370      0.005760
      0.00000     -8.14924     -4.37559        -0.000669     -0.000601      0.005681
      3.52873     -8.14924     -4.37559        -0.000048     -0.000794      0.006251
     -0.00000    -14.26117     -4.37559         0.000236      0.000585      0.005455
     -1.76436     -5.09328     -4.37559        -0.000020      0.000132      0.005920
      1.76436     -5.09328     -4.37559        -0.000192      0.000214      0.005669
     -1.76436    -11.20521     -4.37559         0.000108      0.000477      0.006097
      1.76436    -11.20521     -4.37559         0.000100     -0.000058      0.006211
      0.00000     -2.03731     -4.37559         0.000191     -0.000211      0.006496
      0.00681     -0.01179     -0.01465        -0.054339      0.093895      0.101260
     -1.76436     -9.16789      0.00000         0.006362      0.010975      0.011571
      1.76436     -9.16789      0.00000         0.006492      0.010715      0.011505
      3.52872     -6.11193      0.00000         0.001685     -0.013991      0.007127
     -3.52873     -6.11193      0.00000        -0.003032     -0.005195      0.002807
     -0.00000     -6.11193      0.00000         0.001316     -0.002272      0.001139
      1.76436     -3.05597      0.00000         0.001407     -0.013644      0.007170
     -0.00000    -12.22386      0.00000         0.001239     -0.001991      0.000958
     -1.76436     -3.05597      0.00000        -0.003415     -0.005376      0.002723
      0.00000      0.00000     -5.69820        -0.000703      0.000927     -0.002946
     -1.76436     -9.16789     -5.69820         0.000291      0.000537     -0.001938
      1.76436     -9.16789     -5.69820         0.000512      0.000544     -0.002100
      3.52872     -6.11193     -5.69820         0.000433     -0.000615     -0.001935
     -3.52873     -6.11193     -5.69820        -0.000549     -0.000097     -0.001754
     -0.00000     -6.11193     -5.69820         0.000325     -0.000687     -0.001683
      1.76436     -3.05597     -5.69820         0.000306     -0.000619     -0.001880
     -0.00000    -12.22386     -5.69820         0.000391     -0.000777     -0.001468
     -1.76436     -3.05597     -5.69820        -0.000490     -0.000054     -0.002008
 -----------------------------------------------------------------------------------
    total drift:                               -0.002849      0.005380      0.039186
```

## Frequencies at the wave vectors that the supercell holds, in THz

(0.000, 0.000, 0.500): 0.79 0.79 1.64 4.88 4.88 6.73 6.73 7.35 8.16

(0.333, −0.333, 0.000): 2.21 2.83 4.22 5.00 5.85 6.81 6.82 7.39 8.42

(−0.333, 0.333, 0.500): 2.25 2.88 4.01 5.07 6.05 6.75 6.78 7.31 8.11

(−0.333, −0.333, 0.000): 2.62 4.42 4.42 5.85 5.85 6.25 7.54 7.54 7.67

(0.333, 0.333, 0.500): 2.72 4.35 4.35 5.57 5.57 6.37 7.64 7.69 7.69

Further known sources of error: the phonons' missing dipole–dipole term.
